# The removal of one atom for NaCuO2: NaCuAgAuO2

Its self-consistent runs, the preliminary ones and those for corrections included. Energies and band edges depend on the cutoff and k-points, and different programs and functionals share no zero
| Program | Functional | Cutoff (eV) | Cell | Å³/atom | k-points | Energy (eV) | Pressure (GPa) | Largest force (eV/Å) |
| --- | --- | --- | --- | --- | --- | --- | --- | --- |
| VASP | r2scan+rvv10 | 600 | Na4Cu5O10 | 13.170 | 14 | −142.79905 | −4.129 | 0.2306 |
| VASP | r2scan+rvv10 (spin) | 600 | Na4Cu5O10 | 13.170 | 14 | −142.82152 | −4.090 | 0.2329 |
| VASP | r2scan+rvv10 (spin) | 600 | Na4Cu5O10 | 13.170 | 14 | −142.82152 | −4.082 | 0.2335 |
| VASP | r2scan+rvv10 (spin) | 600 | Na4Cu5O10 | 11.458 | 14 | −143.33633 | 0.011 | 0.0678 |
| VASP | r2scan+rvv10 (spin) | 600 | Na4Cu5O10 | 11.434 | 14 | −143.33686 | 0.023 | 0.0139 |
| VASP | r2scan+rvv10 (spin) | 600 | Na4Cu5O10 | 11.472 | 14 | −143.33575 | 0.007 | 0.0701 |
| VASP | r2scan+rvv10 (spin) | 600 | Na4Cu5O10 | 11.437 | 14 | −143.33690 | 0.079 | 0.0185 |
| VASP | r2scan+rvv10 (spin) | 600 | Na4Cu5O10 | 11.443 | 14 | −143.33701 | 0.073 | 0.0088 |
| VASP | r2scan+rvv10 (spin) | 600 | Na4Cu5O10 | 11.458 | 14 | −143.33400 | 0.125 | 0.1613 |
| VASP | r2scan+rvv10 (spin) | 600 | Na4Cu5O10 | 11.503 | 14 | −143.33671 | −0.142 | 0.0139 |
| VASP | r2scan+rvv10 (spin) | 600 | Na4Cu5O10 | 11.510 | 14 | −143.33667 | −0.199 | 0.0190 |
| VASP | r2scan+rvv10 (spin) | 600 | Na4Cu5O10 | 11.439 | 14 | −143.33673 | −0.019 | 0.0183 |
| VASP | r2scan+rvv10 (spin) | 600 | Na4Cu5O10 | 11.439 | 31 | −143.32358 | 0.124 | 0.0178 |
| VASP | r2scan+rvv10 | 600 | Na5Cu5O10 | 11.051 | 10 | −150.69570 | 0.017 | 0.0027 |
| VASP | r2scan+rvv10 | 600 | Na5Cu5O10 | 11.051 | 22 | −150.69563 | 0.149 | 0.0024 |
| VASP | r2scan+rvv10 (spin) | 600 | Na5Cu5O10 | 11.057 | 14 | −150.69521 | −0.005 | 0.0041 |
| VASP | r2scan+rvv10 (spin) | 600 | Na5Cu5O10 | 11.056 | 14 | −150.69518 | 0.014 | 0.0042 |
| VASP | r2scan+rvv10 | 600 | Na5Cu5O10 | 11.057 | 31 | −150.69488 | 0.101 | 0.0090 |
